# Phonons of S1 in DFT: Dy3V3Pb2F32

Calculated with VASP (r²SCAN+rVV10) and phonopy.

## The displacements

| Run | Atom | Displacement (Å) | Energy above the undisplaced cell (meV) | Restoring force over displacement (eV/Å²) | Electronic steps |
| --- | --- | --- | --- | --- | --- |
| 1 | F 1 | 0.0090 −0.0179 −0.0000 | 1.60 | 7.831 | 12 |
| 2 | F 1 | 0.0133 0.0149 0.0000 | 1.10 | 5.415 | 12 |
| 3 | F 1 | 0.0033 0.0043 0.0193 | 2.00 | 9.956 | 12 |
| 4 | F 3 | 0.0090 −0.0179 −0.0000 | 0.97 | 5.075 | 12 |
| 5 | F 3 | 0.0133 0.0149 0.0000 | 1.43 | 7.193 | 12 |
| 6 | F 3 | 0.0033 0.0043 0.0193 | 1.41 | 7.321 | 12 |
| 7 | F 5 | 0.0090 −0.0179 −0.0000 | 1.22 | 5.978 | 15 |
| 8 | F 5 | 0.0133 0.0149 0.0000 | 0.96 | 5.261 | 12 |
| 9 | F 5 | 0.0033 0.0043 0.0193 | 4.79 | 23.764 | 14 |
| 10 | F 7 | 0.0090 −0.0179 −0.0000 | 0.60 | 2.978 | 12 |
| 11 | F 7 | 0.0133 0.0149 0.0000 | 1.77 | 9.059 | 12 |
| 12 | F 7 | 0.0033 0.0043 0.0193 | 2.16 | 10.974 | 12 |
| 13 | F 9 | 0.0090 −0.0179 −0.0000 | 1.08 | 5.496 | 14 |
| 14 | F 9 | 0.0133 0.0149 0.0000 | 1.34 | 6.362 | 12 |
| 15 | F 9 | 0.0033 0.0043 0.0193 | 1.26 | 6.569 | 12 |
| 16 | F 11 | 0.0090 −0.0179 −0.0000 | 1.46 | 7.488 | 15 |
| 17 | F 11 | 0.0133 0.0149 0.0000 | 1.76 | 8.477 | 12 |
| 18 | F 11 | 0.0033 0.0043 0.0193 | 2.42 | 11.678 | 12 |
| 19 | F 13 | 0.0090 −0.0179 −0.0000 | 1.15 | 6.011 | 12 |
| 20 | F 13 | 0.0133 0.0149 0.0000 | 0.94 | 4.792 | 12 |
| 21 | F 13 | 0.0033 0.0043 0.0193 | 2.03 | 10.648 | 12 |
| 22 | F 15 | 0.0090 −0.0179 −0.0000 | 4.94 | 24.634 | 12 |
| 23 | F 15 | 0.0133 0.0149 0.0000 | 0.83 | 4.404 | 12 |
| 24 | F 15 | 0.0033 0.0043 0.0193 | 0.75 | 4.149 | 12 |
| 25 | F 17 | 0.0090 −0.0179 −0.0000 | 3.12 | 15.785 | 12 |
| 26 | F 17 | 0.0133 0.0149 0.0000 | 1.45 | 6.945 | 12 |
| 27 | F 17 | 0.0033 0.0043 0.0193 | 0.65 | 3.308 | 12 |
| 28 | F 19 | 0.0090 −0.0179 −0.0000 | 0.69 | 3.514 | 12 |
| 29 | F 19 | 0.0133 0.0149 0.0000 | 1.79 | 8.776 | 12 |
| 30 | F 19 | 0.0033 0.0043 0.0193 | 2.56 | 12.524 | 12 |
| 31 | F 21 | 0.0090 −0.0179 −0.0000 | 0.74 | 3.229 | 12 |
| 32 | F 21 | 0.0133 0.0149 0.0000 | 4.54 | 23.643 | 40 |
| 33 | F 21 | 0.0033 0.0043 0.0193 | 0.64 | 3.510 | 15 |
| 34 | F 23 | 0.0090 −0.0179 −0.0000 | 3.61 | 17.555 | 12 |
| 35 | F 23 | 0.0133 0.0149 0.0000 | 1.15 | 5.843 | 12 |
| 36 | F 23 | 0.0033 0.0043 0.0193 | 0.78 | 4.234 | 12 |
| 37 | F 25 | 0.0090 −0.0179 −0.0000 | 0.69 | 3.576 | 12 |
| 38 | F 25 | 0.0133 0.0149 0.0000 | 1.13 | 6.006 | 12 |
| 39 | F 25 | 0.0033 0.0043 0.0193 | 3.66 | 19.140 | 12 |
| 40 | F 27 | 0.0090 −0.0179 −0.0000 | 0.98 | 4.756 | 40 |
| 41 | F 27 | 0.0133 0.0149 0.0000 | 1.48 | 7.244 | 12 |
| 42 | F 27 | 0.0033 0.0043 0.0193 | 1.24 | 6.176 | 12 |
| 43 | F 29 | 0.0090 −0.0179 −0.0000 | 0.94 | 4.816 | 12 |
| 44 | F 29 | 0.0133 0.0149 0.0000 | 3.28 | 16.789 | 12 |
| 45 | F 29 | 0.0033 0.0043 0.0193 | 1.06 | 5.311 | 12 |
| 46 | F 31 | 0.0090 −0.0179 −0.0000 | 3.54 | 17.419 | 12 |
| 47 | F 31 | 0.0133 0.0149 0.0000 | 3.11 | 15.442 | 12 |
| 48 | F 31 | 0.0033 0.0043 0.0193 | 3.54 | 17.928 | 15 |
| 49 | F 33 | 0.0090 −0.0179 −0.0000 | 0.76 | 3.485 | 12 |
| 50 | F 33 | 0.0133 0.0149 0.0000 | 1.51 | 7.806 | 12 |
| 51 | F 33 | 0.0033 0.0043 0.0193 | 2.18 | 10.871 | 12 |
| 52 | F 35 | 0.0090 −0.0179 −0.0000 | 0.67 | 3.493 | 12 |
| 53 | F 35 | 0.0133 0.0149 0.0000 | 5.30 | 25.863 | 40 |
| 54 | F 35 | 0.0033 0.0043 0.0193 | 0.85 | 4.636 | 12 |
| 55 | F 37 | 0.0090 −0.0179 −0.0000 | 0.91 | 4.564 | 12 |
| 56 | F 37 | 0.0133 0.0149 0.0000 | 1.52 | 7.549 | 12 |
| 57 | F 37 | 0.0033 0.0043 0.0193 | 1.47 | 7.373 | 12 |
| 58 | F 39 | 0.0090 −0.0179 −0.0000 | 0.53 | 3.253 | 12 |
| 59 | F 39 | 0.0133 0.0149 0.0000 | 0.78 | 4.054 | 12 |
| 60 | F 39 | 0.0033 0.0043 0.0193 | 5.91 | 29.494 | 15 |
| 61 | F 41 | 0.0090 −0.0179 −0.0000 | 0.33 | 1.878 | 12 |
| 62 | F 41 | 0.0133 0.0149 0.0000 | 1.50 | 7.029 | 12 |
| 63 | F 41 | 0.0033 0.0043 0.0193 | 1.76 | 8.328 | 12 |
| 64 | F 43 | 0.0090 −0.0179 −0.0000 | 3.21 | 15.856 | 12 |
| 65 | F 43 | 0.0133 0.0149 0.0000 | 0.76 | 4.106 | 15 |
| 66 | F 43 | 0.0033 0.0043 0.0193 | 0.78 | 4.151 | 12 |
| 67 | F 45 | 0.0090 −0.0179 −0.0000 | 0.88 | 4.991 | 12 |
| 68 | F 45 | 0.0133 0.0149 0.0000 | 2.27 | 11.712 | 15 |
| 69 | F 45 | 0.0033 0.0043 0.0193 | 1.31 | 6.603 | 12 |
| 70 | F 47 | 0.0090 −0.0179 −0.0000 | 4.69 | 22.530 | 12 |
| 71 | F 47 | 0.0133 0.0149 0.0000 | 1.70 | 8.850 | 12 |
| 72 | F 47 | 0.0033 0.0043 0.0193 | 1.90 | 9.863 | 12 |
| 73 | F 49 | 0.0090 −0.0179 −0.0000 | 3.16 | 16.044 | 12 |
| 74 | F 49 | 0.0133 0.0149 0.0000 | 0.70 | 3.476 | 12 |
| 75 | F 49 | 0.0033 0.0043 0.0193 | 0.67 | 3.237 | 12 |
| 76 | F 51 | 0.0090 −0.0179 −0.0000 | 4.08 | 20.341 | 15 |
| 77 | F 51 | 0.0133 0.0149 0.0000 | 0.79 | 3.645 | 12 |
| 78 | F 51 | 0.0033 0.0043 0.0193 | 2.39 | 12.411 | 15 |
| 79 | F 53 | 0.0090 −0.0179 −0.0000 | 0.91 | 4.642 | 12 |
| 80 | F 53 | 0.0133 0.0149 0.0000 | 2.00 | 10.113 | 12 |
| 81 | F 53 | 0.0033 0.0043 0.0193 | 0.85 | 4.345 | 12 |
| 82 | F 55 | 0.0090 −0.0179 −0.0000 | 0.94 | 4.889 | 12 |
| 83 | F 55 | 0.0133 0.0149 0.0000 | 1.93 | 9.378 | 14 |
| 84 | F 55 | 0.0033 0.0043 0.0193 | 1.30 | 6.448 | 12 |
| 85 | F 57 | 0.0090 −0.0179 −0.0000 | 5.25 | 26.633 | 12 |
| 86 | F 57 | 0.0133 0.0149 0.0000 | 2.23 | 11.527 | 14 |
| 87 | F 57 | 0.0033 0.0043 0.0193 | 1.13 | 5.550 | 15 |
| 88 | F 59 | 0.0090 −0.0179 −0.0000 | 3.29 | 16.223 | 12 |
| 89 | F 59 | 0.0133 0.0149 0.0000 | 1.11 | 5.560 | 12 |
| 90 | F 59 | 0.0033 0.0043 0.0193 | 0.75 | 3.600 | 12 |
| 91 | F 61 | 0.0090 −0.0179 −0.0000 | 0.77 | 3.591 | 40 |
| 92 | F 61 | 0.0133 0.0149 0.0000 | 4.36 | 21.104 | 12 |
| 93 | F 61 | 0.0033 0.0043 0.0193 | 0.85 | 3.584 | 12 |
| 94 | F 63 | 0.0090 −0.0179 −0.0000 | 0.96 | 4.822 | 12 |
| 95 | F 63 | 0.0133 0.0149 0.0000 | 1.80 | 8.662 | 12 |
| 96 | F 63 | 0.0033 0.0043 0.0193 | 0.93 | 4.492 | 12 |
| 97 | V 65 | 0.0090 −0.0179 −0.0000 | 8.31 | 42.521 | 12 |
| 98 | V 65 | 0.0133 0.0149 0.0000 | 9.00 | 45.501 | 15 |
| 99 | V 65 | 0.0033 0.0043 0.0193 | 8.22 | 41.511 | 15 |
| 100 | V 67 | 0.0090 −0.0179 −0.0000 | 7.80 | 38.730 | 15 |
| 101 | V 67 | 0.0133 0.0149 0.0000 | 8.89 | 43.863 | 12 |
| 102 | V 67 | 0.0033 0.0043 0.0193 | 9.36 | 46.698 | 40 |
| 103 | V 69 | 0.0090 −0.0179 −0.0000 | 9.96 | 50.533 | 40 |
| 104 | V 69 | 0.0133 0.0149 0.0000 | 8.59 | 43.094 | 40 |
| 105 | V 69 | 0.0033 0.0043 0.0193 | 8.43 | 42.077 | 15 |
| 106 | Dy 71 | 0.0090 −0.0179 −0.0000 | 2.33 | 11.782 | 12 |
| 107 | Dy 71 | 0.0133 0.0149 0.0000 | 2.60 | 13.100 | 12 |
| 108 | Dy 71 | 0.0033 0.0043 0.0193 | 3.57 | 17.542 | 12 |
| 109 | Dy 73 | 0.0090 −0.0179 −0.0000 | 3.33 | 16.738 | 12 |
| 110 | Dy 73 | 0.0133 0.0149 0.0000 | 3.31 | 16.311 | 12 |
| 111 | Dy 73 | 0.0033 0.0043 0.0193 | 2.99 | 14.825 | 12 |
| 112 | Dy 75 | 0.0090 −0.0179 −0.0000 | 2.93 | 14.528 | 12 |
| 113 | Dy 75 | 0.0133 0.0149 0.0000 | 2.95 | 14.999 | 12 |
| 114 | Dy 75 | 0.0033 0.0043 0.0193 | 3.68 | 18.089 | 12 |
| 115 | Pb 77 | 0.0090 −0.0179 −0.0000 | 5.86 | 29.558 | 12 |
| 116 | Pb 77 | 0.0133 0.0149 0.0000 | 4.55 | 22.843 | 12 |
| 117 | Pb 77 | 0.0033 0.0043 0.0193 | 5.16 | 25.813 | 40 |
| 118 | Pb 79 | 0.0090 −0.0179 −0.0000 | 5.22 | 26.274 | 12 |
| 119 | Pb 79 | 0.0133 0.0149 0.0000 | 4.17 | 20.744 | 12 |
| 120 | Pb 79 | 0.0033 0.0043 0.0193 | 5.09 | 25.828 | 40 |
| 121 | F 1 | −0.0090 0.0179 0.0000 | 1.60 | 8.174 | 14 |
| 122 | F 1 | −0.0133 −0.0149 −0.0000 | 1.05 | 5.400 | 12 |
| 123 | F 1 | −0.0033 −0.0043 −0.0193 | 2.02 | 10.205 | 15 |
| 124 | F 3 | −0.0090 0.0179 0.0000 | 1.01 | 4.948 | 12 |
| 125 | F 3 | −0.0133 −0.0149 −0.0000 | 1.39 | 7.041 | 12 |
| 126 | F 3 | −0.0033 −0.0043 −0.0193 | 1.47 | 7.186 | 12 |
| 127 | F 5 | −0.0090 0.0179 0.0000 | 1.12 | 5.855 | 12 |
| 128 | F 5 | −0.0133 −0.0149 −0.0000 | 1.09 | 5.082 | 12 |
| 129 | F 5 | −0.0033 −0.0043 −0.0193 | 5.15 | 25.963 | 12 |
| 130 | F 7 | −0.0090 0.0179 0.0000 | 0.57 | 2.988 | 12 |
| 131 | F 7 | −0.0133 −0.0149 −0.0000 | 1.74 | 8.648 | 12 |
| 132 | F 7 | −0.0033 −0.0043 −0.0193 | 2.30 | 11.450 | 12 |
| 133 | F 9 | −0.0090 0.0179 0.0000 | 1.14 | 5.675 | 12 |
| 134 | F 9 | −0.0133 −0.0149 −0.0000 | 1.19 | 6.395 | 12 |
| 135 | F 9 | −0.0033 −0.0043 −0.0193 | 1.36 | 6.629 | 12 |
| 136 | F 11 | −0.0090 0.0179 0.0000 | 1.46 | 7.157 | 12 |
| 137 | F 11 | −0.0133 −0.0149 −0.0000 | 1.63 | 8.491 | 14 |
| 138 | F 11 | −0.0033 −0.0043 −0.0193 | 2.32 | 12.146 | 14 |
| 139 | F 13 | −0.0090 0.0179 0.0000 | 1.25 | 6.049 | 12 |
| 140 | F 13 | −0.0133 −0.0149 −0.0000 | 0.96 | 4.769 | 12 |
| 141 | F 13 | −0.0033 −0.0043 −0.0193 | 2.08 | 9.898 | 14 |
| 142 | F 15 | −0.0090 0.0179 0.0000 | 4.34 | 21.927 | 15 |
| 143 | F 15 | −0.0133 −0.0149 −0.0000 | 0.89 | 4.347 | 12 |
| 144 | F 15 | −0.0033 −0.0043 −0.0193 | 0.87 | 4.113 | 12 |
| 145 | F 17 | −0.0090 0.0179 0.0000 | 3.05 | 15.250 | 12 |
| 146 | F 17 | −0.0133 −0.0149 −0.0000 | 1.37 | 7.236 | 12 |
| 147 | F 17 | −0.0033 −0.0043 −0.0193 | 0.67 | 3.409 | 12 |
| 148 | F 19 | −0.0090 0.0179 0.0000 | 0.69 | 3.477 | 12 |
| 149 | F 19 | −0.0133 −0.0149 −0.0000 | 1.67 | 8.446 | 15 |
| 150 | F 19 | −0.0033 −0.0043 −0.0193 | 2.60 | 13.361 | 12 |
| 151 | F 21 | −0.0090 0.0179 0.0000 | 0.55 | 3.346 | 12 |
| 152 | F 21 | −0.0133 −0.0149 −0.0000 | 4.51 | 21.636 | 40 |
| 153 | F 21 | −0.0033 −0.0043 −0.0193 | 0.77 | 3.582 | 12 |
| 154 | F 23 | −0.0090 0.0179 0.0000 | 3.71 | 19.244 | 12 |
| 155 | F 23 | −0.0133 −0.0149 −0.0000 | 1.15 | 5.808 | 12 |
| 156 | F 23 | −0.0033 −0.0043 −0.0193 | 0.88 | 4.169 | 12 |
| 157 | F 25 | −0.0090 0.0179 0.0000 | 0.73 | 3.661 | 12 |
| 158 | F 25 | −0.0133 −0.0149 −0.0000 | 1.25 | 5.995 | 12 |
| 159 | F 25 | −0.0033 −0.0043 −0.0193 | 3.74 | 18.020 | 12 |
| 160 | F 27 | −0.0090 0.0179 0.0000 | 0.90 | 4.651 | 40 |
| 161 | F 27 | −0.0133 −0.0149 −0.0000 | 1.47 | 7.663 | 12 |
| 162 | F 27 | −0.0033 −0.0043 −0.0193 | 1.26 | 6.501 | 12 |
| 163 | F 29 | −0.0090 0.0179 0.0000 | 0.95 | 4.769 | 12 |
| 164 | F 29 | −0.0133 −0.0149 −0.0000 | 3.14 | 15.464 | 15 |
| 165 | F 29 | −0.0033 −0.0043 −0.0193 | 1.05 | 5.386 | 12 |
| 166 | F 31 | −0.0090 0.0179 0.0000 | 3.62 | 18.448 | 12 |
| 167 | F 31 | −0.0133 −0.0149 −0.0000 | 2.93 | 14.860 | 12 |
| 168 | F 31 | −0.0033 −0.0043 −0.0193 | 3.45 | 17.035 | 12 |
| 169 | F 33 | −0.0090 0.0179 0.0000 | 0.64 | 3.632 | 12 |
| 170 | F 33 | −0.0133 −0.0149 −0.0000 | 1.65 | 8.078 | 12 |
| 171 | F 33 | −0.0033 −0.0043 −0.0193 | 2.01 | 10.204 | 12 |
| 172 | F 35 | −0.0090 0.0179 0.0000 | 0.70 | 3.454 | 12 |
| 173 | F 35 | −0.0133 −0.0149 −0.0000 | 5.58 | 28.554 | 40 |
| 174 | F 35 | −0.0033 −0.0043 −0.0193 | 0.99 | 4.605 | 12 |
| 175 | F 37 | −0.0090 0.0179 0.0000 | 0.91 | 4.633 | 12 |
| 176 | F 37 | −0.0133 −0.0149 −0.0000 | 1.43 | 7.294 | 12 |
| 177 | F 37 | −0.0033 −0.0043 −0.0193 | 1.43 | 7.198 | 12 |
| 178 | F 39 | −0.0090 0.0179 0.0000 | 0.72 | 3.128 | 12 |
| 179 | F 39 | −0.0133 −0.0149 −0.0000 | 0.84 | 4.121 | 12 |
| 180 | F 39 | −0.0033 −0.0043 −0.0193 | 6.47 | 32.671 | 12 |
| 181 | F 41 | −0.0090 0.0179 0.0000 | 0.37 | 1.717 | 12 |
| 182 | F 41 | −0.0133 −0.0149 −0.0000 | 1.35 | 7.307 | 12 |
| 183 | F 41 | −0.0033 −0.0043 −0.0193 | 1.50 | 8.032 | 12 |
| 184 | F 43 | −0.0090 0.0179 0.0000 | 3.30 | 16.695 | 14 |
| 185 | F 43 | −0.0133 −0.0149 −0.0000 | 0.85 | 4.052 | 12 |
| 186 | F 43 | −0.0033 −0.0043 −0.0193 | 0.84 | 4.010 | 12 |
| 187 | F 45 | −0.0090 0.0179 0.0000 | 1.08 | 4.952 | 12 |
| 188 | F 45 | −0.0133 −0.0149 −0.0000 | 2.31 | 11.163 | 12 |
| 189 | F 45 | −0.0033 −0.0043 −0.0193 | 1.29 | 6.476 | 12 |
| 190 | F 47 | −0.0090 0.0179 0.0000 | 4.84 | 25.036 | 12 |
| 191 | F 47 | −0.0133 −0.0149 −0.0000 | 1.81 | 8.811 | 12 |
| 192 | F 47 | −0.0033 −0.0043 −0.0193 | 2.00 | 9.741 | 12 |
| 193 | F 49 | −0.0090 0.0179 0.0000 | 3.12 | 15.491 | 12 |
| 194 | F 49 | −0.0133 −0.0149 −0.0000 | 0.65 | 3.425 | 12 |
| 195 | F 49 | −0.0033 −0.0043 −0.0193 | 0.58 | 3.203 | 12 |
| 196 | F 51 | −0.0090 0.0179 0.0000 | 3.79 | 19.049 | 12 |
| 197 | F 51 | −0.0133 −0.0149 −0.0000 | 0.65 | 3.704 | 12 |
| 198 | F 51 | −0.0033 −0.0043 −0.0193 | 2.54 | 12.240 | 12 |
| 199 | F 53 | −0.0090 0.0179 0.0000 | 0.91 | 4.580 | 12 |
| 200 | F 53 | −0.0133 −0.0149 −0.0000 | 2.01 | 9.991 | 12 |
| 201 | F 53 | −0.0033 −0.0043 −0.0193 | 0.90 | 4.475 | 15 |
| 202 | F 55 | −0.0090 0.0179 0.0000 | 1.04 | 5.018 | 12 |
| 203 | F 55 | −0.0133 −0.0149 −0.0000 | 1.96 | 10.069 | 12 |
| 204 | F 55 | −0.0033 −0.0043 −0.0193 | 1.33 | 6.696 | 14 |
| 205 | F 57 | −0.0090 0.0179 0.0000 | 4.87 | 24.053 | 14 |
| 206 | F 57 | −0.0133 −0.0149 −0.0000 | 2.47 | 11.904 | 12 |
| 207 | F 57 | −0.0033 −0.0043 −0.0193 | 1.07 | 5.429 | 12 |
| 208 | F 59 | −0.0090 0.0179 0.0000 | 3.31 | 16.876 | 14 |
| 209 | F 59 | −0.0133 −0.0149 −0.0000 | 1.13 | 5.729 | 15 |
| 210 | F 59 | −0.0033 −0.0043 −0.0193 | 0.71 | 3.743 | 12 |
| 211 | F 61 | −0.0090 0.0179 0.0000 | 0.64 | 3.618 | 40 |
| 212 | F 61 | −0.0133 −0.0149 −0.0000 | 4.42 | 22.900 | 12 |
| 213 | F 61 | −0.0033 −0.0043 −0.0193 | 0.58 | 3.665 | 12 |
| 214 | F 63 | −0.0090 0.0179 0.0000 | 0.95 | 4.913 | 12 |
| 215 | F 63 | −0.0133 −0.0149 −0.0000 | 1.63 | 8.606 | 12 |
| 216 | F 63 | −0.0033 −0.0043 −0.0193 | 0.85 | 4.500 | 12 |
| 217 | V 65 | −0.0090 0.0179 0.0000 | 8.76 | 42.887 | 15 |
| 218 | V 65 | −0.0133 −0.0149 −0.0000 | 9.06 | 44.879 | 12 |
| 219 | V 65 | −0.0033 −0.0043 −0.0193 | 8.49 | 41.971 | 12 |
| 220 | V 67 | −0.0090 0.0179 0.0000 | 7.90 | 39.932 | 12 |
| 221 | V 67 | −0.0133 −0.0149 −0.0000 | 8.53 | 43.197 | 15 |
| 222 | V 67 | −0.0033 −0.0043 −0.0193 | 8.83 | 44.428 | 40 |
| 223 | V 69 | −0.0090 0.0179 0.0000 | 10.25 | 50.606 | 40 |
| 224 | V 69 | −0.0133 −0.0149 −0.0000 | 8.86 | 44.186 | 40 |
| 225 | V 69 | −0.0033 −0.0043 −0.0193 | 8.02 | 40.349 | 12 |
| 226 | Dy 71 | −0.0090 0.0179 0.0000 | 2.39 | 11.855 | 15 |
| 227 | Dy 71 | −0.0133 −0.0149 −0.0000 | 2.63 | 13.193 | 12 |
| 228 | Dy 71 | −0.0033 −0.0043 −0.0193 | 3.55 | 17.821 | 15 |
| 229 | Dy 73 | −0.0090 0.0179 0.0000 | 3.36 | 16.770 | 12 |
| 230 | Dy 73 | −0.0133 −0.0149 −0.0000 | 3.23 | 16.357 | 12 |
| 231 | Dy 73 | −0.0033 −0.0043 −0.0193 | 2.86 | 14.453 | 12 |
| 232 | Dy 75 | −0.0090 0.0179 0.0000 | 2.84 | 14.361 | 12 |
| 233 | Dy 75 | −0.0133 −0.0149 −0.0000 | 3.06 | 15.153 | 12 |
| 234 | Dy 75 | −0.0033 −0.0043 −0.0193 | 3.56 | 18.078 | 12 |
| 235 | Pb 77 | −0.0090 0.0179 0.0000 | 5.86 | 29.241 | 12 |
| 236 | Pb 77 | −0.0133 −0.0149 −0.0000 | 4.52 | 22.588 | 15 |
| 237 | Pb 77 | −0.0033 −0.0043 −0.0193 | 5.17 | 25.900 | 40 |
| 238 | Pb 79 | −0.0090 0.0179 0.0000 | 5.27 | 26.240 | 15 |
| 239 | Pb 79 | −0.0133 −0.0149 −0.0000 | 4.13 | 20.826 | 15 |
| 240 | Pb 79 | −0.0033 −0.0043 −0.0193 | 5.08 | 25.016 | 40 |

## The run that the report quotes

```
DAV:  34    -0.942835602818E+03   -0.11496E-07   -0.64957E-08  3760   0.197E-03    0.157E-03
DAV:  35    -0.942835602827E+03   -0.91386E-08   -0.54159E-08  3760   0.167E-03    0.158E-03
DAV:  36    -0.942835602836E+03   -0.93423E-08   -0.45827E-08  3760   0.159E-03    0.163E-03
DAV:  37    -0.942835602843E+03   -0.71013E-08   -0.39688E-08  3760   0.140E-03    0.166E-03
DAV:  38    -0.942835602851E+03   -0.75088E-08   -0.34165E-08  3760   0.136E-03    0.170E-03
DAV:  39    -0.942835602866E+03   -0.15541E-07   -0.32608E-08  3760   0.121E-03    0.181E-03
DAV:  40    -0.942835602876E+03   -0.96043E-08   -0.27958E-08  3760   0.128E-03
   1 F= -.94283560E+03 E0= -.94283560E+03  d E =-.102204E-92
```

```
  FREE ENERGIE OF THE ION-ELECTRON SYSTEM (eV)
  ---------------------------------------------------
  free  energy   TOTEN  =      -942.83560288 eV

  energy  without entropy=     -942.83560288  energy(sigma->0) =     -942.83560288
 POSITION                                       TOTAL-FORCE (eV/Angst)
 -----------------------------------------------------------------------------------
      6.59658      4.05698      6.96643        -0.003046      0.001148     -0.001542
      5.18633     -3.24893      6.96538         0.001441     -0.003560      0.002108
      6.76555     -0.34158     12.63802         0.002250     -0.003538      0.005410
      8.17580      6.96433     12.63907         0.000687     -0.000686      0.001053
      4.04956      1.44715      4.62995        -0.084438      0.060210     -0.117653
      9.13651      1.44785      4.63002         0.005448      0.003334      0.002326
      6.47814      4.69745     13.26171        -0.000913      0.002816      0.000808
      5.06789     -2.60846     13.26067         0.004870      0.003330      0.004035
      3.95223      4.24580     12.77641        -0.003172     -0.000253      0.005838
      9.03918      4.24649     12.77647        -0.001320     -0.003565      0.001765
      5.72094      6.51370      6.82682        -0.003045     -0.003501     -0.004573
      4.31069     -0.79221      6.82578        -0.000988     -0.005575     -0.002752
      2.34651      1.84726      1.40937        -0.011600      0.035266     -0.000903
      7.43346      1.84795      1.40943         0.005025     -0.001255      0.002437
      5.71328     -0.22806      0.69084         0.010038     -0.011766     -0.001244
      0.62633     -0.22875      0.69078        -0.007732      0.013737      0.001325
      8.94196     -1.05543     11.46425        -0.003823     -0.000059      0.000452
      3.85501     -1.05612     11.46418        -0.003208     -0.001230     -0.000004
      7.29399      7.48631     10.23991        -0.001089     -0.000784     -0.000745
      5.88374      0.18040     10.23887         0.000221     -0.000753      0.000386
      1.72958      0.99005      3.68322        -0.046879      0.035715      0.014347
      6.81654      0.99074      3.68328         0.014832      0.011911     -0.001874
      3.93899      4.06044      0.51574        -0.003319     -0.003180      0.004406
      2.52874     -3.24547      0.51470         0.002503     -0.005429      0.000591
      8.83973      1.34535     12.99095         0.003965     -0.001753      0.006040
      3.75277      1.34466     12.99088         0.000324     -0.000863     -0.004129
      5.98068     -2.75980     10.49963        -0.002588      0.000331     -0.000941
      7.39093      4.54610     10.50068        -0.002790      0.000418     -0.001185
      5.23098     -2.77574      0.89113         0.000388     -0.009744      0.004910
      6.64123      4.53017      0.89217        -0.004360     -0.003426     -0.000392
      5.60814      3.62353      4.67593        -0.005632     -0.000948     -0.000741
      4.19789     -3.68238      4.67488         0.000681     -0.016718     -0.009280
      5.02030      4.60961      9.38705        -0.001077      0.003805     -0.003440
     10.10725      4.61031      9.38711        -0.001226      0.003386     -0.003386
      8.14857     -0.83777      0.32442        -0.002739     -0.004333      0.005147
      3.06162     -0.83846      0.32436        -0.010607     -0.007765      0.002073
      8.68007      0.21290      9.11961        -0.001235     -0.000653      0.000270
      3.59312      0.21221      9.11955        -0.001318     -0.000527      0.000494
      6.90354     -1.62840      2.39118         0.008535     -0.009439      0.013696
      1.81659     -1.62909      2.39111         0.001841     -0.006027     -0.007109
      6.66170      0.97700      6.66881        -0.002494     -0.003686     -0.001401
      1.57475      0.97631      6.66874        -0.004015     -0.003041     -0.003580
     11.50978      2.37395     11.89984         0.001818      0.002211      0.001124
      6.42283      2.37326     11.89978         0.002941      0.001669      0.000361
      4.19852      4.53373      6.59798         0.007051     -0.002119     -0.003341
      9.28547      4.53442      6.59804         0.008075     -0.003658     -0.000646
      8.90965      0.09182      2.53450         0.001908      0.001372      0.001191
      3.82270      0.09113      2.53444        -0.134523      0.332416      0.123721
      4.36958      2.23667      7.69132        -0.001245      0.001997      0.000578
      9.45653      2.23736      7.69138        -0.000435      0.000135     -0.000639
      8.37680     -1.33506      4.60873        -0.008384     -0.000188      0.003802
      3.28985     -1.33575      4.60866         0.005641     -0.016220      0.021803
      1.76974      2.17627      9.16590         0.001047      0.001626     -0.000174
      6.85669      2.17696      9.16596         0.001702      0.001844      0.000352
      4.76182      2.27087      2.18982        -0.017061      0.039922      0.002070
      3.35157     -5.03504      2.18877         0.013723      0.001106     -0.004186
      2.87333      3.28710      3.40098        -0.091073      0.433097      0.060755
      7.96028      3.28779      3.40104         0.005078      0.003921     -0.002282
      6.48989     -1.32314      8.25980        -0.000489     -0.002865     -0.002602
      7.90014      5.98277      8.26084        -0.001706     -0.001554     -0.002934
      5.77013     -1.72697      5.04279         0.000657     -0.003477     -0.009691
      7.18038      5.57894      5.04383        -0.009731     -0.001758     -0.006485
      4.08812      2.61350     10.53585        -0.002826      0.000512     -0.002073
      9.17507      2.61419     10.53592        -0.003267     -0.000774     -0.001864
      5.67365      5.02895      5.63749         0.024437      0.000250      0.013131
      4.26340     -2.27696      5.63645        -0.017173      0.044232      0.000232
      6.70526     -1.67001      0.70345        -0.021017      0.041304     -0.023036
      1.61831     -1.67070      0.70339         0.017953      0.011819      0.016748
      3.21918      1.62317      3.13810         0.420818     -0.928648     -0.072329
      8.31512      1.60599      3.13816        -0.020987     -0.009764      0.000388
      4.28168     -4.78966      0.18892        -0.029919      0.004030     -0.031541
      5.69193      2.51625      0.18997         0.003180     -0.007361      0.004146
      6.78999     -3.47451      8.52244        -0.001882     -0.001486      0.002240
      8.20025      3.83140      8.52349        -0.001111     -0.000550      0.000279
      7.81409      0.81946     11.09469        -0.002351      0.000258     -0.003827
      9.22434      8.12537     11.09574         0.000686     -0.000835      0.001447
      5.51953      4.17397     11.41425         0.002824     -0.002811     -0.000286
     10.60648      4.17466     11.41431         0.000102     -0.000021     -0.000681
      6.88618      7.82779      8.20093        -0.000172     -0.000542      0.003968
      5.47593      0.52188      8.19988        -0.002683     -0.000437     -0.002765
 -----------------------------------------------------------------------------------
    total drift:                               -0.014483     -0.007296      0.012524
```

## Frequencies at the wave vectors that the supercell holds, in THz

(0.500, 0.500, 0.000): 0.95 1.22 1.49 1.63 1.72 1.77 1.88 1.95 2.08 2.13 2.26 2.38 2.49 2.55 2.64 2.76 2.92 2.99 3.05 3.14 3.17 3.23 3.24 3.33 3.56 3.67 3.70 3.78 3.83 3.99 4.03 4.17 4.35 4.43 4.47 4.57 4.77 4.84 4.94 5.15 5.31 5.34 5.57 5.73 5.75 5.88 5.98 6.04 6.13 6.25 6.38 6.39 6.71 6.81 6.89 6.98 7.03 7.30 7.50 7.57 7.72 7.83 7.93 8.28 8.50 8.66 8.81 8.89 8.93 9.03 9.10 9.20 9.35 9.40 9.45 9.63 9.67 9.73 9.76 9.86 10.03 10.05 10.26 10.28 10.44 10.47 10.60 10.73 11.51 11.70 11.94 12.21 12.33 12.80 13.11 13.30 13.45 13.94 13.98 14.20 14.66 14.76 15.62 15.70 16.49 16.77 17.01 17.14 18.28 18.33 20.23 20.45 22.37 22.61 22.76 23.05 23.33 23.50 23.76 24.48

Further known sources of error: the phonons' missing dipole–dipole term.
